# Carrier masses: BaMgZnCd2O5, polymorph S67

The nominal charges in BaMgZnCd2O5 are Ba +2, Mg +2, Zn +2, Cd +2 and O -2.

Band edges (VASP, r²SCAN without spin–orbit coupling; interpolated by BoltzTraP2)
| State | Share that it stands for at 300 K | k-points | Valence top (eV) | Conduction bottom (eV) | Gap (eV) | Fit's miss at held-out points (meV) |
| --- | --- | --- | --- | --- | --- | --- |
| S67 | 1.00 | 84 | 4.695 | 5.167 | 0.472 | 2.3 |

Effective masses at 300 K and a net doping of 10¹⁷ per cm³, in mₑ (BoltzTraP2; the conductivity mass is the harmonic mean of three perpendicular axes; k and [u v w], a lattice direction within 8°, refer to the cell that was run, which may be oblique and unlike the conventional one, and directions in round brackets are Cartesian in its frame; ± is the largest change with a tenth of the k-points left out)
| State | Carriers | Edge's character in the run that relaxed the cell | Edge at k | Valleys there, with spin | Band's width (eV) | Conductivity mass | Lightest | Heaviest | Density-of-states mass |
| --- | --- | --- | --- | --- | --- | --- | --- | --- | --- |
| S67 | holes | O p 73%, Zn d 19% | (0.5, 0.5, 0) | 2 | 1.05 | 1.39 ± 0.01 | 0.53 along [0 1 0] | over 30 along [0 0 1] | 1.1 |
| S67 | electrons | Cd s 45%, O p 27%, O s 20% | (0, 0, 0) | 2 | 3.74 | 0.429 ± 0.009 | 0.28 along [1 0 0] | over 30 along [0 0 1] | 0.37 |

The undoped crystal, with the gap for atoms at rest widened by 1.57 eV, as the dielectric-dependent hybrid of r²SCAN widens it
| State | T (K) | Gap (eV) | N_c (per cm³) | N_v (per cm³) | Carriers of each kind (per cm³) |
| --- | --- | --- | --- | --- | --- |
| S67 | 300 | 2.04 | 5.7×10¹⁸ | 2.7×10¹⁹ | 92 |
| S67 | 600 | 2.04 | 1.2×10¹⁹ | 6.1×10¹⁹ | 7.3×10¹⁰ |
| S67 | 900 | 2.04 | 1.8×10¹⁹ | 1.2×10²⁰ | 9.1×10¹³ |

The doped crystal at 300 K with one time between collisions (none for a conductivity mass over 3, and no Hall factor across an axis with such a mass)
| State | Carriers | Hall factor at 10¹⁷, for a field along the lightest, middle and heaviest axes |
| --- | --- | --- |
| S67 | electrons | none, none, 1.00 |

No mobility from the Boltzmann equation
For holes and electrons: It would need the static permittivity and the elastic constants of this cell from DFT.

Wall time and hardware
VASP, r²SCAN, the density and the bands at 84 k-points, with their fit; 60 atoms; 12530 s on 16 CPUs (AMD EPYC)
BoltzTraP2, four fits of the bands with their transport sums; 60 atoms; 36 s on 4 CPUs (Intel Xeon @ 2.80GHz)
BoltzTraP2, one fit with the sums for the Hall factor; 60 atoms; 15 s on 16 CPUs (Intel Xeon @ 2.80GHz)
